# More states and competing phases in DFT: Dy3V3Pb2F32

DFT here is VASP in r²SCAN+rVV10.

S4, as DFT relaxed it:
P1; a 5.309, b 7.050, c 14.269, α 87.7, β 85.6, γ 79.7
Dy 0.129 0.286 0.181
Dy 0.644 0.445 0.968
Dy 0.219 0.596 0.426
V 0.220 0.219 0.788
V 0.633 0.705 0.631
V 0.857 0.163 0.453
Pb 0.005 0.879 0.006
Pb 0.715 0.811 0.228
F 0.236 0.417 0.717
F 0.510 0.737 0.352
F 0.992 0.789 0.324
F 0.881 0.792 0.675
F 0.347 0.336 0.885
F 0.844 0.708 0.919
F 0.838 0.070 0.176
F 0.631 0.037 0.421
F 0.101 0.957 0.464
F 0.265 0.435 0.296
F 0.082 0.106 0.708
F 0.962 0.420 0.052
F 0.727 0.116 0.977
F 0.446 0.721 0.736
F 0.378 0.015 0.232
F 0.771 0.157 0.570
F 0.474 0.926 0.590
F 0.384 0.613 0.562
F 0.168 0.020 0.873
F 0.842 0.677 0.515
F 0.781 0.510 0.226
F 0.752 0.463 0.654
F 0.098 0.317 0.475
F 0.219 0.067 0.054
F 0.529 0.106 0.761
F 0.450 0.379 0.100
F 0.964 0.189 0.330
F 0.629 0.384 0.436
F 0.644 0.793 0.085
F 0.094 0.731 0.137
F 0.901 0.344 0.839
F 0.334 0.691 0.958
Dy has 7 or 8 F at 2.12–2.58 Å; V has 6 F at 1.70–1.92 Å; Pb has 7 F at 2.06–2.30 Å.

The relaxation of S4 on the coarser k-mesh, printed by the script:
step   energy/eV  volume/Å³  force/(eV/Å)  pressure/GPa  cycles
   1  -471.24368    529.678        0.7771         1.196      11
   2  -471.24338     519.15        0.7918         1.803      13
   3   -471.3988     523.97        0.0994         0.062      14
   4  -471.38395    522.943        0.1048         0.013      14
   5   -471.4046    523.731        0.0402         0.039      12

VASP's OSZICAR for S4, on the final 5×4×2 k-mesh:
       N       E                     dE             d eps       ncg     rms          rms(c)
DAV:   1    -0.471438476373E+03   -0.47144E+03   -0.60526E+00 13394   0.204E+01    0.470E+00
DAV:   2    -0.471462486886E+03   -0.24011E-01   -0.11400E+00 16736   0.119E+01    0.263E+00
DAV:   3    -0.471436171596E+03    0.26315E-01   -0.21660E-01 17088   0.743E+00    0.195E+00
DAV:   4    -0.471404995006E+03    0.31177E-01   -0.46106E-02 17104   0.281E+00    0.758E-01
DAV:   5    -0.471406018494E+03   -0.10235E-02   -0.12251E-02 17144   0.865E-01    0.270E-01
DAV:   6    -0.471406083567E+03   -0.65073E-04   -0.19340E-03 17160   0.591E-01    0.141E-01
DAV:   7    -0.471405880890E+03    0.20268E-03   -0.50493E-04 16864   0.338E-01    0.691E-02
DAV:   8    -0.471405841560E+03    0.39329E-04   -0.74212E-05 11432   0.134E-01    0.322E-02
DAV:   9    -0.471405829104E+03    0.12456E-04   -0.24117E-05  7912   0.666E-02    0.104E-02
DAV:  10    -0.471405823903E+03    0.52010E-05   -0.18259E-05  6944   0.468E-02
   1 F= -.47140582E+03 E0= -.47140582E+03  d E =-.187383E-62

S5, as DFT relaxed it:
P1; a 5.558, b 7.177, c 13.598, α 86.3, β 86.6, γ 75.4
Dy 0.178 0.288 0.184
Dy 0.650 0.482 0.964
Dy 0.215 0.591 0.427
V 0.252 0.229 0.796
V 0.644 0.692 0.638
V 0.883 0.147 0.452
Pb 0.015 0.917 0.003
Pb 0.686 0.775 0.219
F 0.244 0.355 0.685
F 0.490 0.721 0.350
F 0.968 0.778 0.315
F 0.886 0.748 0.691
F 0.413 0.388 0.853
F 0.815 0.744 0.939
F 0.718 0.003 0.110
F 0.666 0.026 0.431
F 0.128 0.928 0.460
F 0.310 0.436 0.294
F 0.079 0.078 0.762
F 0.930 0.344 0.062
F 0.769 0.143 0.933
F 0.458 0.708 0.744
F 0.460 0.045 0.260
F 0.853 0.128 0.578
F 0.498 0.925 0.597
F 0.400 0.624 0.562
F 0.250 0.103 0.924
F 0.852 0.663 0.519
F 0.826 0.478 0.246
F 0.748 0.443 0.659
F 0.104 0.304 0.463
F 0.197 0.002 0.116
F 0.536 0.074 0.772
F 0.418 0.357 0.066
F 0.974 0.154 0.320
F 0.641 0.366 0.441
F 0.536 0.674 0.104
F 0.031 0.681 0.119
F 0.966 0.403 0.842
F 0.309 0.724 0.936
Dy has 7 or 8 F at 2.12–2.51 Å; V has 6 F at 1.71–1.92 Å; Pb has 7 F at 2.06–2.27 Å.

The relaxation of S5 on the coarser k-mesh, printed by the script:
step   energy/eV  volume/Å³  force/(eV/Å)  pressure/GPa  cycles
   1  -471.17261    532.303        0.7517         1.189       9
   2  -471.17172    521.726        0.7543         1.869      14
   3  -471.32522    526.358        0.1172         0.019      14
   4  -471.32169     525.41        0.1409         0.044      13
   5  -471.33288    526.186        0.0858         0.055      12
   6  -471.33596    525.871        0.0408        -0.097      12
   7  -471.33973    525.722        0.0246        -0.131      12
   8  -471.34129    523.297         0.102         -0.01      11
   9   -471.3428    524.078        0.0288         0.012      14
  10  -471.34285    525.815        0.0486        -0.108      13
  11  -471.34382    524.712          0.03        -0.278      12
  12  -471.28512     513.56        0.5767         0.351      13
  13    -471.343    522.617        0.0445         0.111      13
  14  -471.34392    523.208        0.0351        -0.004      14

VASP's OSZICAR for S5, on the final 4×4×2 k-mesh:
       N       E                     dE             d eps       ncg     rms          rms(c)
DAV:   1    -0.471345191941E+03   -0.47135E+03   -0.60167E+00 11998   0.201E+01    0.455E+00
DAV:   2    -0.471396910540E+03   -0.51719E-01   -0.11957E+00 15312   0.113E+01    0.257E+00
DAV:   3    -0.471372897638E+03    0.24013E-01   -0.19838E-01 15336   0.731E+00    0.192E+00
DAV:   4    -0.471345036096E+03    0.27862E-01   -0.45476E-02 16032   0.284E+00    0.725E-01
DAV:   5    -0.471346141152E+03   -0.11051E-02   -0.11227E-02 15768   0.838E-01    0.270E-01
DAV:   6    -0.471346261997E+03   -0.12085E-03   -0.22462E-03 15488   0.567E-01    0.147E-01
DAV:   7    -0.471346051140E+03    0.21086E-03   -0.57794E-04 14952   0.340E-01    0.671E-02
DAV:   8    -0.471346026398E+03    0.24742E-04   -0.72349E-05 10792   0.134E-01    0.313E-02
DAV:   9    -0.471346028853E+03   -0.24546E-05   -0.29442E-05  7098   0.638E-02
   1 F= -.47134603E+03 E0= -.47134603E+03  d E =-.327272E-25

S7, as DFT relaxed it:
P1; a 5.430, b 6.879, c 14.222, α 87.7, β 86.8, γ 81.9
Dy 0.135 0.272 0.183
Dy 0.637 0.430 0.974
Dy 0.201 0.586 0.428
V 0.193 0.215 0.790
V 0.637 0.693 0.633
V 0.925 0.167 0.450
Pb 0.004 0.857 0.006
Pb 0.710 0.789 0.229
F 0.194 0.435 0.729
F 0.494 0.738 0.355
F 0.968 0.781 0.332
F 0.821 0.796 0.705
F 0.346 0.312 0.890
F 0.832 0.693 0.917
F 0.846 0.057 0.184
F 0.665 0.104 0.402
F 0.079 0.136 0.335
F 0.274 0.439 0.295
F 0.044 0.115 0.706
F 0.960 0.407 0.055
F 0.728 0.095 0.986
F 0.363 0.766 0.697
F 0.393 0.991 0.217
F 0.081 0.931 0.484
F 0.581 0.894 0.554
F 0.457 0.569 0.544
F 0.151 0.997 0.869
F 0.924 0.612 0.555
F 0.788 0.484 0.231
F 0.680 0.463 0.689
F 0.208 0.269 0.484
F 0.213 0.057 0.052
F 0.486 0.112 0.753
F 0.451 0.368 0.105
F 0.839 0.422 0.413
F 0.783 0.208 0.559
F 0.652 0.757 0.084
F 0.084 0.719 0.141
F 0.894 0.324 0.850
F 0.321 0.670 0.961
Dy has 7 or 8 F at 2.13–2.51 Å; V has 6 F at 1.70–1.94 Å; Pb has 7 F at 2.05–2.33 Å.

The relaxation of S7 on the coarser k-mesh, printed by the script:
step   energy/eV  volume/Å³  force/(eV/Å)  pressure/GPa  cycles
   1  -471.05213     541.95        0.7385         1.108       9
   2  -471.07676    531.179        0.7442         1.543      13
   3  -471.19172    526.509        0.4682         0.903      13
   4  -471.24466    527.506        0.1891        -0.281      13
   5   -471.2589    524.211        0.2184        -0.403      13
   6  -471.27365    520.765        0.1881        -0.122      12
   7  -471.28288    520.831        0.1784         0.295      13
   8  -471.28451    520.817        0.3365         0.252      12
   9   -471.2811     528.25        0.1586        -0.236      15
  10  -471.29575    527.851        0.2002        -0.392      13
  11  -471.30576    524.683        0.1093         0.001      12
  12  -471.30882     522.97        0.0802         0.078      12
  13  -471.31045    526.021        0.0923        -0.011      14
  14  -471.31193     526.59        0.0914        -0.147      14
  15  -471.31338    524.792        0.0236        -0.034      15

VASP's OSZICAR for S7, on the final 4×4×2 k-mesh:
       N       E                     dE             d eps       ncg     rms          rms(c)
DAV:   1    -0.471305832756E+03   -0.47131E+03   -0.60012E+00 11618   0.203E+01    0.447E+00
DAV:   2    -0.471343145881E+03   -0.37313E-01   -0.12275E+00 15168   0.112E+01    0.227E+00
DAV:   3    -0.471343783535E+03   -0.63765E-03   -0.21046E-01 15856   0.669E+00    0.192E+00
DAV:   4    -0.471312720795E+03    0.31063E-01   -0.44396E-02 15728   0.293E+00    0.763E-01
DAV:   5    -0.471313715877E+03   -0.99508E-03   -0.11629E-02 15424   0.835E-01    0.264E-01
DAV:   6    -0.471313738820E+03   -0.22943E-04   -0.18112E-03 15568   0.510E-01    0.121E-01
DAV:   7    -0.471313630483E+03    0.10834E-03   -0.48147E-04 15322   0.308E-01    0.694E-02
DAV:   8    -0.471313590341E+03    0.40143E-04   -0.77301E-05 10544   0.141E-01    0.292E-02
DAV:   9    -0.471313588292E+03    0.20490E-05   -0.22877E-05  6908   0.599E-02
   1 F= -.47131359E+03 E0= -.47131359E+03  d E =-.224577E-45

S9, as DFT relaxed it:
P1; a 5.325, b 7.147, c 14.641, α 97.7, β 98.9, γ 105.9
Dy 0.959 0.296 0.987
Dy 0.140 0.286 0.398
Dy 0.000 0.733 0.211
V 0.802 0.514 0.596
V 0.606 0.722 0.956
V 0.289 0.094 0.779
Pb 0.526 0.222 0.204
Pb 0.603 0.854 0.421
F 0.449 0.395 0.539
F 0.076 0.538 0.103
F 0.043 0.028 0.680
F 0.213 0.193 0.088
F 0.717 0.186 0.089
F 0.779 0.731 0.533
F 0.547 0.180 0.895
F 0.842 0.944 0.943
F 0.599 0.511 0.174
F 0.373 0.721 0.289
F 0.509 0.994 0.732
F 0.391 0.499 0.981
F 0.780 0.795 0.081
F 0.136 0.069 0.264
F 0.834 0.572 0.939
F 0.810 0.309 0.642
F 0.947 0.399 0.272
F 0.379 0.838 0.982
F 0.881 0.767 0.351
F 0.478 0.669 0.838
F 0.379 0.045 0.443
F 0.380 0.919 0.159
F 0.290 0.627 0.444
F 0.144 0.883 0.822
F 0.869 0.413 0.483
F 0.137 0.633 0.633
F 0.941 0.081 0.490
F 0.080 0.216 0.849
F 0.428 0.327 0.754
F 0.487 0.388 0.331
F 0.708 0.637 0.686
F 0.712 0.091 0.324
Dy has 7 to 9 F at 2.12–2.51 Å; V has 6 F at 1.70–1.93 Å; Pb has 7 or 8 F at 2.07–2.42 Å.

The relaxation of S9 on the coarser k-mesh, printed by the script:
step   energy/eV  volume/Å³  force/(eV/Å)  pressure/GPa  cycles
   1  -471.02012    546.421        0.7169         1.052      10
   2   -471.0349    535.563        0.7316         1.607      13
   3  -471.15818    532.144        0.3814         0.935      12
   4  -471.17372    536.927        0.2744        -0.361      14
   5  -471.20127    536.015        0.1784        -0.413      13
   6  -471.21325    528.602         0.145        -0.033      12
   7  -471.22467    526.445        0.1726         0.133      12
   8  -471.23449    528.422        0.1118         -0.03      12
   9  -471.24613    528.413        0.1709        -0.247      12
  10  -471.25305    526.658        0.1907        -0.276      12
  11  -471.26273    525.746        0.1498        -0.014      12
  12   -471.2431    521.412        0.3647         0.096      12
  13  -471.27266    525.228        0.1336        -0.028      13
  14   -471.2852    523.782        0.2295        -0.089      12
  15  -471.29611    522.074        0.1858             0      13
  16  -471.30539    520.325        0.2033         0.036      12
  17  -471.31277    520.045        0.4329         0.146      13
  18  -471.30735    519.745        0.2931        -0.114      13
  19  -471.30339    523.152        0.2978        -0.215      14
  20  -471.32337    520.304        0.2654         0.143      13
  21  -471.31711    521.226        0.2561        -0.272      12
  22   -471.3309    520.473        0.1474         0.051      12
  23  -471.32886    521.225        0.0964        -0.145      13
  24  -471.33281    520.486        0.1511        -0.047      12
  25  -471.33108    519.884        0.1275        -0.006      12
  26  -471.33459    520.352        0.0338        -0.076      12

VASP's OSZICAR for S9, on the final 5×4×2 k-mesh:
       N       E                     dE             d eps       ncg     rms          rms(c)
DAV:   1    -0.471339663919E+03   -0.47134E+03   -0.60690E+00 12978   0.205E+01    0.447E+00
DAV:   2    -0.471376786316E+03   -0.37122E-01   -0.12393E+00 17040   0.115E+01    0.241E+00
DAV:   3    -0.471366733693E+03    0.10053E-01   -0.20493E-01 17512   0.693E+00    0.192E+00
DAV:   4    -0.471335874862E+03    0.30859E-01   -0.42200E-02 17088   0.280E+00    0.744E-01
DAV:   5    -0.471337025105E+03   -0.11502E-02   -0.11966E-02 17088   0.852E-01    0.268E-01
DAV:   6    -0.471337089658E+03   -0.64553E-04   -0.20186E-03 16928   0.617E-01    0.150E-01
DAV:   7    -0.471336854186E+03    0.23547E-03   -0.57295E-04 16530   0.344E-01    0.648E-02
DAV:   8    -0.471336823821E+03    0.30365E-04   -0.10610E-04 12696   0.146E-01    0.285E-02
DAV:   9    -0.471336812045E+03    0.11776E-04   -0.20248E-05  7468   0.608E-02
   1 F= -.47133681E+03 E0= -.47133681E+03  d E =-.216688E-84

S14, as DFT relaxed it:
P1; a 5.453, b 7.434, c 14.013, α 96.1, β 99.8, γ 108.3
Dy 0.916 0.268 0.977
Dy 0.127 0.285 0.384
Dy 0.976 0.695 0.204
V 0.807 0.485 0.592
V 0.562 0.694 0.942
V 0.243 0.075 0.768
Pb 0.471 0.182 0.192
Pb 0.620 0.833 0.431
F 0.482 0.333 0.518
F 0.578 0.453 0.149
F 0.013 0.003 0.659
F 0.185 0.149 0.061
F 0.712 0.147 0.093
F 0.825 0.649 0.490
F 0.500 0.165 0.892
F 0.786 0.920 0.931
F 0.695 0.739 0.298
F 0.056 0.506 0.095
F 0.475 0.995 0.727
F 0.331 0.472 0.961
F 0.740 0.758 0.073
F 0.101 0.069 0.246
F 0.779 0.552 0.927
F 0.808 0.337 0.676
F 0.972 0.436 0.275
F 0.342 0.799 0.972
F 0.270 0.835 0.341
F 0.439 0.651 0.818
F 0.559 0.995 0.539
F 0.337 0.880 0.158
F 0.319 0.592 0.452
F 0.097 0.866 0.812
F 0.926 0.346 0.506
F 0.126 0.632 0.639
F 0.011 0.020 0.451
F 0.028 0.179 0.836
F 0.373 0.307 0.743
F 0.475 0.373 0.318
F 0.661 0.627 0.648
F 0.693 0.111 0.318
Dy has 7 or 8 F at 2.14–2.44 Å; V has 6 F at 1.70–1.97 Å; Pb has 6 or 7 F at 1.98–2.23 Å.

The relaxation of S14 on the coarser k-mesh, printed by the script:
step   energy/eV  volume/Å³  force/(eV/Å)  pressure/GPa  cycles
   1  -471.00704    540.786        0.7287         1.045      10
   2  -471.02951    530.038         0.741         1.522      13
   3  -471.17597    523.324         0.258         0.483      13
   4   -471.1666    527.642        0.2096        -0.457      13
   5  -471.21628    527.169        0.1749        -0.271      14
   6  -471.21983    521.521        0.2538        -0.481      13
   7  -471.22011     520.95        0.2297        -0.117      13
   8  -471.24925    518.606        0.1875         0.056      12
   9   -471.2513    524.643        0.1248        -0.204      14
  10  -471.26377    523.049        0.1056         -0.21      11
  11  -471.26156    519.376        0.2372             0      12
  12  -471.27162    519.952        0.1648         0.197      14
  13  -471.25798    519.775         0.403         0.286      12
  14  -471.27818    523.552        0.2488        -0.184      13
  15  -471.28376    523.814        0.1789        -0.158      12
  16  -471.28708     523.37        0.1975         0.092      12
  17  -471.29108    522.679         0.083         0.001      12
  18  -471.29191    523.176        0.0701        -0.031      13
  19  -471.29347    523.803        0.0951        -0.052      13
  20  -471.29426    523.543        0.0635        -0.035      15
  21  -471.29567    522.939        0.0492        -0.019      15
  22  -471.29581    523.688        0.0378        -0.029      15

VASP's OSZICAR for S14, on the final 5×4×2 k-mesh:
       N       E                     dE             d eps       ncg     rms          rms(c)
DAV:   1    -0.471273930561E+03   -0.47127E+03   -0.60398E+00 12852   0.201E+01    0.440E+00
DAV:   2    -0.471330579896E+03   -0.56649E-01   -0.12036E+00 16976   0.105E+01    0.230E+00
DAV:   3    -0.471325782805E+03    0.47971E-02   -0.18383E-01 17216   0.669E+00    0.190E+00
DAV:   4    -0.471296579234E+03    0.29204E-01   -0.39252E-02 17272   0.288E+00    0.719E-01
DAV:   5    -0.471297663012E+03   -0.10838E-02   -0.11326E-02 17312   0.810E-01    0.264E-01
DAV:   6    -0.471297730629E+03   -0.67617E-04   -0.19722E-03 17120   0.526E-01    0.135E-01
DAV:   7    -0.471297547185E+03    0.18344E-03   -0.50489E-04 16618   0.327E-01    0.631E-02
DAV:   8    -0.471297516447E+03    0.30738E-04   -0.76007E-05 11672   0.137E-01    0.271E-02
DAV:   9    -0.471297512680E+03    0.37664E-05   -0.21595E-05  7362   0.554E-02
   1 F= -.47129751E+03 E0= -.47129751E+03  d E =-.337406E-78

S16, as DFT relaxed it:
P1; a 5.395, b 7.093, c 14.634, α 86.0, β 79.9, γ 79.8
Dy 0.804 0.753 0.183
Dy 0.435 0.564 0.989
Dy 0.549 0.401 0.413
V 0.977 0.773 0.801
V 0.605 0.306 0.641
V 0.913 0.826 0.447
Pb 0.025 0.124 0.995
Pb 0.191 0.218 0.218
F 0.973 0.562 0.753
F 0.301 0.269 0.346
F 0.661 0.022 0.450
F 0.408 0.311 0.747
F 0.779 0.695 0.909
F 0.987 0.997 0.866
F 0.102 0.972 0.159
F 0.151 0.963 0.427
F 0.353 0.390 0.563
F 0.846 0.223 0.310
F 0.177 0.856 0.710
F 0.056 0.645 0.058
F 0.339 0.911 0.978
F 0.889 0.226 0.679
F 0.501 0.002 0.234
F 0.908 0.808 0.565
F 0.540 0.082 0.623
F 0.154 0.609 0.432
F 0.749 0.972 0.056
F 0.810 0.306 0.518
F 0.096 0.516 0.230
F 0.611 0.550 0.644
F 0.672 0.667 0.458
F 0.926 0.303 0.113
F 0.700 0.894 0.769
F 0.544 0.654 0.109
F 0.920 0.826 0.322
F 0.587 0.590 0.292
F 0.422 0.300 0.099
F 0.260 0.317 0.939
F 0.255 0.666 0.857
F 0.754 0.327 0.941
Dy has 7 or 8 F at 2.11–2.42 Å; V has 6 F at 1.70–1.94 Å; Pb has 6 or 7 F at 2.04–2.26 Å.

The relaxation of S16 on the coarser k-mesh, printed by the script:
step   energy/eV  volume/Å³  force/(eV/Å)  pressure/GPa  cycles
   1  -470.98744    550.211        0.7131         1.111      12
   2  -470.99556    539.276        0.7227         1.632      14
   3  -471.13873    541.626         0.293         0.135      14
   4  -471.11997    544.218         0.197        -0.309      15
   5  -471.15374    541.641        0.0725          0.15      14
   6   -471.1543    541.927        0.0618        -0.048      13
   7  -471.15792    542.228        0.0298        -0.039      14

VASP's OSZICAR for S16, on the final 5×4×2 k-mesh:
       N       E                     dE             d eps       ncg     rms          rms(c)
DAV:   1    -0.471104150483E+03   -0.47110E+03   -0.62426E+00 12852   0.201E+01    0.428E+00
DAV:   2    -0.471173817974E+03   -0.69667E-01   -0.12276E+00 16824   0.945E+00    0.207E+00
DAV:   3    -0.471184133827E+03   -0.10316E-01   -0.15166E-01 17400   0.559E+00    0.180E+00
DAV:   4    -0.471159314327E+03    0.24819E-01   -0.35626E-02 17200   0.316E+00    0.736E-01
DAV:   5    -0.471159619690E+03   -0.30536E-03   -0.94479E-03 17104   0.801E-01    0.202E-01
DAV:   6    -0.471159524304E+03    0.95386E-04   -0.16731E-03 17008   0.377E-01    0.889E-02
DAV:   7    -0.471159508968E+03    0.15336E-04   -0.41515E-04 16376   0.242E-01    0.557E-02
DAV:   8    -0.471159472579E+03    0.36389E-04   -0.29102E-05  8800   0.119E-01    0.300E-02
DAV:   9    -0.471159434179E+03    0.38400E-04   -0.20661E-05  7672   0.896E-02    0.980E-03
DAV:  10    -0.471159442520E+03   -0.83408E-05   -0.72597E-05 10176   0.450E-02
   1 F= -.47115944E+03 E0= -.47115944E+03  d E =-.102799E-34

S19, as DFT relaxed it:
P1; a 5.317, b 6.918, c 14.217, α 91.3, β 90.5, γ 98.6
Dy 0.784 0.259 0.823
Dy 0.319 0.458 0.026
Dy 0.849 0.597 0.571
V 0.791 0.227 0.209
V 0.373 0.700 0.363
V 0.079 0.167 0.559
Pb 0.956 0.893 0.977
Pb 0.412 0.696 0.766
F 0.799 0.427 0.284
F 0.096 0.759 0.683
F 0.056 0.050 0.851
F 0.166 0.784 0.288
F 0.613 0.352 0.119
F 0.140 0.728 0.070
F 0.505 0.003 0.774
F 0.350 0.105 0.605
F 0.921 0.140 0.672
F 0.647 0.454 0.706
F 0.970 0.114 0.285
F 0.964 0.404 0.950
F 0.230 0.123 0.024
F 0.640 0.767 0.299
F 0.571 0.765 0.633
F 0.932 0.928 0.525
F 0.432 0.910 0.436
F 0.571 0.589 0.458
F 0.814 0.034 0.121
F 0.097 0.622 0.447
F 0.143 0.444 0.771
F 0.320 0.463 0.318
F 0.790 0.277 0.525
F 0.668 0.056 0.947
F 0.500 0.114 0.245
F 0.477 0.386 0.891
F 0.191 0.424 0.595
F 0.193 0.214 0.450
F 0.755 0.713 0.844
F 0.252 0.732 0.901
F 0.079 0.363 0.152
F 0.652 0.695 0.027
Dy has 7 or 8 F at 2.15–2.44 Å; V has 6 F at 1.70–1.94 Å; Pb has 7 or 8 F at 2.08–2.43 Å.

The relaxation of S19 on the coarser k-mesh, printed by the script:
step   energy/eV  volume/Å³  force/(eV/Å)  pressure/GPa  cycles
   1  -471.15525    527.703        0.7487         1.143      10
   2  -471.17542    517.214        0.7385         1.704      13
   3  -471.31808    513.599        0.4041         0.941      13
   4  -471.36747    516.837        0.4141        -0.046      13
   5  -471.37743    518.968        0.2083        -0.364      13
   6  -471.30842    513.111        1.1095         0.228      13
   7  -471.32624    515.589        0.3189         0.545      13
   8   -471.3999    517.115        0.1017        -0.049      13
   9  -471.39951    516.356        0.1154         0.142      14
  10  -471.40785    516.836        0.0357        -0.022      13

VASP's OSZICAR for S19, on the final 5×4×2 k-mesh:
       N       E                     dE             d eps       ncg     rms          rms(c)
DAV:   1    -0.471434403114E+03   -0.47143E+03   -0.60131E+00 13266   0.204E+01    0.456E+00
DAV:   2    -0.471455669954E+03   -0.21267E-01   -0.11398E+00 16624   0.119E+01    0.251E+00
DAV:   3    -0.471438286064E+03    0.17384E-01   -0.20900E-01 16808   0.715E+00    0.193E+00
DAV:   4    -0.471408501528E+03    0.29785E-01   -0.45343E-02 17688   0.285E+00    0.767E-01
DAV:   5    -0.471409418770E+03   -0.91724E-03   -0.11028E-02 17152   0.862E-01    0.268E-01
DAV:   6    -0.471409480644E+03   -0.61874E-04   -0.19259E-03 17112   0.502E-01    0.115E-01
DAV:   7    -0.471409381918E+03    0.98726E-04   -0.48101E-04 16480   0.306E-01    0.728E-02
DAV:   8    -0.471409324963E+03    0.56955E-04   -0.62193E-05 10664   0.142E-01    0.308E-02
DAV:   9    -0.471409314172E+03    0.10791E-04   -0.30005E-05  8368   0.633E-02
   1 F= -.47140931E+03 E0= -.47140931E+03  d E =-.684527E-30

S20, as DFT relaxed it:
P1; a 5.393, b 7.127, c 14.047, α 91.3, β 94.0, γ 100.7
Dy 0.633 0.550 0.011
Dy 0.230 0.420 0.574
Dy 0.723 0.217 0.773
V 0.217 0.759 0.204
V 0.641 0.285 0.368
V 0.860 0.850 0.545
Pb 0.135 0.756 0.815
Pb 0.042 0.117 0.007
F 0.228 0.547 0.255
F 0.511 0.293 0.648
F 0.020 0.254 0.679
F 0.882 0.192 0.324
F 0.347 0.680 0.094
F 0.843 0.306 0.068
F 0.872 0.947 0.836
F 0.645 0.982 0.582
F 0.094 0.054 0.528
F 0.288 0.616 0.703
F 0.084 0.855 0.295
F 0.982 0.642 0.943
F 0.741 0.900 0.021
F 0.448 0.248 0.264
F 0.390 0.986 0.769
F 0.758 0.831 0.427
F 0.486 0.075 0.414
F 0.394 0.391 0.435
F 0.176 0.980 0.135
F 0.850 0.336 0.484
F 0.831 0.541 0.768
F 0.756 0.520 0.340
F 0.095 0.695 0.526
F 0.284 0.966 0.946
F 0.521 0.867 0.240
F 0.439 0.657 0.887
F 0.977 0.853 0.671
F 0.636 0.635 0.567
F 0.582 0.318 0.901
F 0.058 0.289 0.888
F 0.901 0.656 0.144
F 0.348 0.319 0.065
Dy has 7 or 8 F at 2.13–2.46 Å; V has 6 F at 1.70–1.93 Å; Pb has 6 or 8 F at 2.05–2.34 Å.

The relaxation of S20 on the coarser k-mesh, printed by the script:
step   energy/eV  volume/Å³  force/(eV/Å)  pressure/GPa  cycles
   1  -471.00175    536.862        0.6768         1.168      11
   2  -471.00552    526.192        0.6833         1.767      13
   3  -471.16642    528.639        0.1982         0.023      14
   4   -471.1594    530.702        0.1089        -0.112      13
   5  -471.17324    528.388        0.0636         0.127      15
   6  -471.17524    529.684        0.0552        -0.072      13
   7  -471.17904    529.199        0.0464        -0.069      13
   8  -471.17922    528.821        0.0281         0.003      14

VASP's OSZICAR for S20, on the final 5×4×2 k-mesh:
       N       E                     dE             d eps       ncg     rms          rms(c)
DAV:   1    -0.471170771998E+03   -0.47117E+03   -0.60624E+00 12970   0.201E+01    0.449E+00
DAV:   2    -0.471224129314E+03   -0.53357E-01   -0.11925E+00 17032   0.109E+01    0.246E+00
DAV:   3    -0.471210125057E+03    0.14004E-01   -0.19267E-01 17184   0.704E+00    0.194E+00
DAV:   4    -0.471180406756E+03    0.29718E-01   -0.41112E-02 17368   0.284E+00    0.725E-01
DAV:   5    -0.471181469893E+03   -0.10631E-02   -0.10972E-02 17252   0.849E-01    0.267E-01
DAV:   6    -0.471181584444E+03   -0.11455E-03   -0.20417E-03 17232   0.580E-01    0.142E-01
DAV:   7    -0.471181342451E+03    0.24199E-03   -0.48959E-04 16712   0.337E-01    0.625E-02
DAV:   8    -0.471181288739E+03    0.53713E-04   -0.82262E-05 11856   0.131E-01    0.286E-02
DAV:   9    -0.471181256510E+03    0.32229E-04   -0.17492E-05  7272   0.594E-02    0.999E-03
DAV:  10    -0.471181243163E+03    0.13347E-04   -0.17948E-05  6656   0.493E-02    0.602E-03
DAV:  11    -0.471181240971E+03    0.21920E-05   -0.12339E-05  6114   0.506E-02
   1 F= -.47118124E+03 E0= -.47118124E+03  d E =-.102251E-31

S24, as DFT relaxed it:
P1; a 5.273, b 9.283, c 11.302, α 81.3, β 86.9, γ 74.7
Dy 0.551 0.082 0.790
Dy 0.201 0.751 0.715
Dy 0.687 0.607 0.989
V 0.479 0.465 0.330
V 0.628 0.947 0.467
V 0.909 0.407 0.672
Pb 0.032 0.943 0.087
Pb 0.369 0.255 0.071
F 0.665 0.367 0.042
F 0.541 0.059 0.593
F 0.854 0.047 0.420
F 0.392 0.841 0.543
F 0.793 0.357 0.302
F 0.147 0.554 0.316
F 0.443 0.876 0.786
F 0.945 0.971 0.738
F 0.833 0.078 0.939
F 0.090 0.466 0.046
F 0.286 0.772 0.004
F 0.075 0.156 0.147
F 0.191 0.857 0.245
F 0.171 0.233 0.705
F 0.341 0.043 0.979
F 0.370 0.066 0.388
F 0.951 0.386 0.523
F 0.715 0.827 0.362
F 0.644 0.568 0.645
F 0.788 0.797 0.067
F 0.874 0.810 0.571
F 0.444 0.344 0.458
F 0.649 0.063 0.159
F 0.907 0.697 0.842
F 0.370 0.320 0.242
F 0.683 0.288 0.690
F 0.142 0.521 0.659
F 0.890 0.412 0.828
F 0.555 0.593 0.406
F 0.395 0.290 0.885
F 0.431 0.590 0.852
F 0.527 0.576 0.182
Dy has 7 or 8 F at 2.13–2.42 Å; V has 6 F at 1.70–2.00 Å; Pb has 7 F at 1.98–2.40 Å.

The relaxation of S24 on the coarser k-mesh, printed by the script:
step   energy/eV  volume/Å³  force/(eV/Å)  pressure/GPa  cycles
   1  -470.78719    540.913        1.0666         0.953      13
   2  -470.80264    530.161        1.0766         1.423      15
   3   -471.0323     526.11         0.533          0.55      13
   4  -471.10922    526.924        0.2801         0.307      13
   5  -471.13877    529.054        0.2893        -0.188      13
   6  -471.15282    526.422        0.3301        -0.159      12
   7  -471.12521    529.193        0.2644         0.076      14
   8  -471.16156    527.392        0.1479         0.158      12
   9  -471.16505    528.629        0.0869         -0.08      13
  10  -471.16844    526.938        0.1383        -0.103      12
  11   -471.1711      527.1        0.0577         0.072      13
  12  -471.17225    527.469        0.0384        -0.023      13

VASP's OSZICAR for S24, on the final 5×3×2 k-mesh:
       N       E                     dE             d eps       ncg     rms          rms(c)
DAV:   1    -0.471093259288E+03   -0.47109E+03   -0.61689E+00  9006   0.196E+01    0.425E+00
DAV:   2    -0.471185115461E+03   -0.91856E-01   -0.13044E+00 12296   0.787E+00    0.199E+00
DAV:   3    -0.471197235755E+03   -0.12120E-01   -0.13550E-01 12384   0.510E+00    0.175E+00
DAV:   4    -0.471174431813E+03    0.22804E-01   -0.33814E-02 12376   0.274E+00    0.713E-01
DAV:   5    -0.471174849554E+03   -0.41774E-03   -0.76202E-03 12304   0.770E-01    0.230E-01
DAV:   6    -0.471174850724E+03   -0.11700E-05   -0.21626E-03 12568   0.383E-01    0.721E-02
DAV:   7    -0.471174844303E+03    0.64212E-05   -0.31444E-04 11576   0.188E-01    0.424E-02
DAV:   8    -0.471174838460E+03    0.58429E-05   -0.23409E-05  5864   0.101E-01
   1 F= -.47117484E+03 E0= -.47117484E+03  d E =-.146382E-25

S27, as DFT relaxed it:
P1; a 5.420, b 7.711, c 13.552, α 87.3, β 85.1, γ 71.8
Dy 0.423 0.752 0.171
Dy 0.090 0.511 0.969
Dy 0.715 0.463 0.434
V 0.515 0.746 0.791
V 0.248 0.300 0.642
V 0.042 0.874 0.451
Pb 0.794 0.083 0.013
Pb 0.318 0.274 0.236
F 0.609 0.604 0.689
F 0.456 0.330 0.365
F 0.978 0.277 0.321
F 0.981 0.260 0.702
F 0.325 0.590 0.843
F 0.005 0.239 0.941
F 0.036 0.953 0.124
F 0.239 0.010 0.442
F 0.758 0.045 0.432
F 0.642 0.612 0.293
F 0.714 0.873 0.750
F 0.795 0.635 0.086
F 0.941 0.847 0.936
F 0.422 0.265 0.745
F 0.468 0.998 0.260
F 0.990 0.888 0.577
F 0.393 0.080 0.600
F 0.530 0.347 0.560
F 0.436 0.859 0.905
F 0.056 0.346 0.523
F 0.202 0.555 0.229
F 0.137 0.536 0.652
F 0.865 0.699 0.452
F 0.502 0.984 0.076
F 0.238 0.885 0.743
F 0.339 0.612 0.048
F 0.107 0.841 0.318
F 0.335 0.673 0.468
F 0.133 0.304 0.107
F 0.654 0.270 0.140
F 0.795 0.578 0.856
F 0.489 0.273 0.947
Dy has 7 or 8 F at 2.13–2.49 Å; V has 6 F at 1.71–1.95 Å; Pb has 6 F at 2.04–2.23 Å.

The relaxation of S27 on the coarser k-mesh, printed by the script:
step   energy/eV  volume/Å³  force/(eV/Å)  pressure/GPa  cycles
   1  -470.94562    549.776        0.7285         1.047      10
   2  -470.96751    538.846        0.7133         1.459      13
   3  -471.09367    534.431        0.1502         0.264      14
   4  -471.08978    540.044        0.1434        -0.297      13
   5  -471.10913    537.603        0.0743        -0.055      13
   6  -471.10774    537.099        0.1152        -0.199      13
   7  -471.11568    536.035        0.0282        -0.099      12

VASP's OSZICAR for S27, on the final 5×3×2 k-mesh:
       N       E                     dE             d eps       ncg     rms          rms(c)
DAV:   1    -0.471109806785E+03   -0.47111E+03   -0.59948E+00  9556   0.200E+01    0.453E+00
DAV:   2    -0.471174529105E+03   -0.64722E-01   -0.11507E+00 12224   0.107E+01    0.259E+00
DAV:   3    -0.471147118380E+03    0.27411E-01   -0.18650E-01 12328   0.718E+00    0.193E+00
DAV:   4    -0.471120250909E+03    0.26867E-01   -0.42803E-02 12608   0.268E+00    0.702E-01
DAV:   5    -0.471120958989E+03   -0.70808E-03   -0.96605E-03 12192   0.844E-01    0.285E-01
DAV:   6    -0.471121120934E+03   -0.16194E-03   -0.24289E-03 12600   0.580E-01    0.142E-01
DAV:   7    -0.471120897656E+03    0.22328E-03   -0.52359E-04 12080   0.356E-01    0.664E-02
DAV:   8    -0.471120860417E+03    0.37238E-04   -0.62258E-05  7904   0.136E-01    0.332E-02
DAV:   9    -0.471120847330E+03    0.13087E-04   -0.41837E-05  6488   0.731E-02    0.871E-03
DAV:  10    -0.471120845860E+03    0.14698E-05   -0.36708E-05  5816   0.508E-02
   1 F= -.47112085E+03 E0= -.47112085E+03  d E =-.264976E-28

S30, as DFT relaxed it:
P1; a 5.283, b 8.023, c 14.040, α 102.5, β 91.5, γ 107.1
Dy 0.454 0.462 0.019
Dy 0.164 0.905 0.614
Dy 0.796 0.630 0.768
V 0.664 0.928 0.405
V 0.135 0.869 0.047
V 0.936 0.396 0.224
Pb 0.814 0.162 0.828
Pb 0.178 0.392 0.557
F 0.937 0.876 0.465
F 0.690 0.281 0.956
F 0.211 0.363 0.274
F 0.176 0.222 0.912
F 0.731 0.899 0.839
F 0.863 0.179 0.458
F 0.641 0.418 0.150
F 0.924 0.989 0.032
F 0.955 0.427 0.819
F 0.471 0.114 0.740
F 0.789 0.423 0.330
F 0.331 0.710 0.055
F 0.071 0.758 0.917
F 0.284 0.165 0.567
F 0.847 0.682 0.064
F 0.496 0.706 0.365
F 0.194 0.777 0.735
F 0.413 0.020 0.021
F 0.857 0.412 0.635
F 0.200 0.951 0.171
F 0.452 0.420 0.462
F 0.545 0.551 0.886
F 0.146 0.633 0.529
F 0.768 0.168 0.184
F 0.762 0.753 0.643
F 0.415 0.003 0.369
F 0.391 0.485 0.695
F 0.103 0.379 0.102
F 0.070 0.627 0.235
F 0.538 0.936 0.527
F 0.835 0.944 0.304
F 0.977 0.106 0.697
Dy has 7 or 8 F at 2.15–2.37 Å; V has 6 F at 1.70–1.95 Å; Pb has 6 F at 1.98–2.19 Å.

The relaxation of S30 on the coarser k-mesh, printed by the script:
step   energy/eV  volume/Å³  force/(eV/Å)  pressure/GPa  cycles
   1  -470.72672    567.769        0.7422         0.967      13
   2  -470.74988    556.488        0.7437         1.383      15
   3  -470.87021    551.768        0.2289         0.407      12
   4   -470.8896    555.382        0.0828         0.075      14
   5  -470.89241    553.102         0.045         0.116      13
   6  -470.89093    552.042        0.0766         -0.03      12
   7  -470.89499    552.761        0.0259         0.041      13

VASP's OSZICAR for S30, on the final 5×3×2 k-mesh:
       N       E                     dE             d eps       ncg     rms          rms(c)
DAV:   1    -0.470852675300E+03   -0.47085E+03   -0.61386E+00  9472   0.200E+01    0.429E+00
DAV:   2    -0.470925878629E+03   -0.73203E-01   -0.11714E+00 12328   0.964E+00    0.224E+00
DAV:   3    -0.470918209687E+03    0.76689E-02   -0.15486E-01 12232   0.591E+00    0.179E+00
DAV:   4    -0.470895127724E+03    0.23082E-01   -0.35464E-02 12576   0.289E+00    0.715E-01
DAV:   5    -0.470895776764E+03   -0.64904E-03   -0.85966E-03 12402   0.746E-01    0.220E-01
DAV:   6    -0.470895703989E+03    0.72774E-04   -0.18399E-03 12504   0.382E-01    0.767E-02
DAV:   7    -0.470895672777E+03    0.31212E-04   -0.38592E-04 11772   0.220E-01    0.537E-02
DAV:   8    -0.470895626402E+03    0.46375E-04   -0.32785E-05  6512   0.113E-01    0.245E-02
DAV:   9    -0.470895598191E+03    0.28211E-04   -0.18766E-05  5132   0.632E-02    0.899E-03
DAV:  10    -0.470895583822E+03    0.14369E-04   -0.28051E-05  5280   0.476E-02    0.518E-03
DAV:  11    -0.470895584424E+03   -0.60167E-06   -0.12671E-05  4434   0.455E-02
   1 F= -.47089558E+03 E0= -.47089558E+03  d E =-.198888E-33

S57, as DFT relaxed it:
P1; a 5.294, b 6.914, c 14.378, α 91.5, β 90.6, γ 99.0
Dy 0.787 0.250 0.829
Dy 0.962 0.884 0.975
Dy 0.847 0.588 0.577
V 0.796 0.219 0.209
V 0.371 0.693 0.372
V 0.077 0.161 0.565
Pb 0.323 0.450 0.032
Pb 0.415 0.694 0.768
F 0.799 0.425 0.279
F 0.095 0.753 0.687
F 0.066 0.062 0.852
F 0.168 0.781 0.296
F 0.627 0.348 0.116
F 0.168 0.699 0.076
F 0.509 0.001 0.774
F 0.351 0.102 0.610
F 0.918 0.136 0.675
F 0.645 0.448 0.712
F 0.968 0.111 0.287
F 0.976 0.417 0.956
F 0.239 0.142 0.026
F 0.643 0.765 0.310
F 0.569 0.758 0.636
F 0.932 0.920 0.530
F 0.430 0.902 0.445
F 0.566 0.580 0.464
F 0.828 0.031 0.122
F 0.091 0.613 0.451
F 0.146 0.441 0.776
F 0.318 0.457 0.324
F 0.788 0.269 0.529
F 0.675 0.063 0.948
F 0.501 0.107 0.241
F 0.483 0.393 0.901
F 0.191 0.419 0.599
F 0.191 0.206 0.455
F 0.759 0.713 0.845
F 0.267 0.739 0.901
F 0.100 0.359 0.157
F 0.639 0.673 0.034
Dy has 8 F at 2.14–2.48 Å; V has 6 F at 1.70–1.93 Å; Pb has 7 F at 2.08–2.37 Å.

The relaxation of S57 on the coarser k-mesh, printed by the script:
step   energy/eV  volume/Å³  force/(eV/Å)  pressure/GPa  cycles
   1  -470.98804    525.851        0.8537         1.196      13
   2  -470.98649    515.393        0.8702         1.854      13
   3  -471.17758    520.331        0.1238         0.072      14
   4  -471.17741    518.753         0.083         0.118      12
   5  -471.18464    519.386        0.0557         0.079      12
   6  -471.18271    520.353        0.0779        -0.113      13
   7  -471.18607    519.528        0.0171        -0.079      13

VASP's OSZICAR for S57, on the final 5×4×2 k-mesh:
       N       E                     dE             d eps       ncg     rms          rms(c)
DAV:   1    -0.471145890839E+03   -0.47115E+03   -0.64160E+00 13264   0.201E+01    0.438E+00
DAV:   2    -0.471220775936E+03   -0.74885E-01   -0.11224E+00 17048   0.964E+00    0.229E+00
DAV:   3    -0.471209850745E+03    0.10925E-01   -0.14476E-01 16608   0.598E+00    0.184E+00
DAV:   4    -0.471186899865E+03    0.22951E-01   -0.31278E-02 16848   0.295E+00    0.675E-01
DAV:   5    -0.471187253309E+03   -0.35344E-03   -0.78512E-03 16888   0.817E-01    0.200E-01
DAV:   6    -0.471187332119E+03   -0.78810E-04   -0.21680E-03 17280   0.456E-01    0.104E-01
DAV:   7    -0.471187237679E+03    0.94440E-04   -0.42276E-04 16584   0.273E-01    0.547E-02
DAV:   8    -0.471187199519E+03    0.38160E-04   -0.36874E-05  9032   0.109E-01    0.241E-02
DAV:   9    -0.471187187385E+03    0.12134E-04   -0.41023E-05  8496   0.597E-02    0.769E-03
DAV:  10    -0.471187184310E+03    0.30748E-05   -0.16226E-05  6496   0.484E-02
   1 F= -.47118718E+03 E0= -.47118718E+03  d E =-.121943E-69

PbF4, as DFT relaxed it:
I4/mmm; a 4.282, b 4.282, c 7.733, α 90.0, β 90.0, γ 90.0
Pb 2a 0.000 0.000 0.000
F 4e 0.000 0.000 0.745
F 4c 0.500 0.000 0.000
Pb has 6 F at 1.97–2.14 Å.

The relaxation of PbF4 on the coarser k-mesh, printed by the script:
step  energy/eV  volume/Å³  force/(eV/Å)  pressure/GPa  cycles
   1  -77.01685      77.46        0.0521        -1.451       8
   2  -77.03473     75.916        0.0727        -1.042       9
   3  -77.06047      73.03        0.1163        -0.364      10
   4  -77.06671     70.084        0.0988         0.586      10
   5  -77.06816      70.91         0.001        -0.047      11

VASP's OSZICAR for PbF4, on the final 6×6×6 k-mesh:
       N       E                     dE             d eps       ncg     rms          rms(c)
DAV:   1    -0.770936365184E+02   -0.77094E+02   -0.86508E-01  3520   0.122E+01    0.121E+00
DAV:   2    -0.770681098258E+02    0.25527E-01   -0.15275E-01  4800   0.494E+00    0.462E-01
DAV:   3    -0.770682482214E+02   -0.13840E-03   -0.98572E-03  4512   0.106E+00    0.259E-01
DAV:   4    -0.770682306468E+02    0.17575E-04   -0.20297E-03  4336   0.470E-01    0.670E-02
DAV:   5    -0.770682167281E+02    0.13919E-04   -0.41919E-04  4720   0.249E-01    0.224E-02
DAV:   6    -0.770682142664E+02    0.24617E-05   -0.54080E-05  4720   0.842E-02    0.841E-03
DAV:   7    -0.770682150230E+02   -0.75666E-06   -0.48790E-06  4304   0.230E-02
   1 F= -.77068215E+02 E0= -.77068215E+02  d E =-.368159E-81

VF5, as DFT relaxed it:
P21/c; a 5.232, b 4.757, c 11.881, α 90.0, β 99.4, γ 90.0
V 4e 0.335 0.218 0.141
F 4e 0.165 0.921 0.099
F 4e 0.256 0.403 0.017
F 4e 0.101 0.367 0.208
F 4e 0.372 0.899 0.892
F 4e 0.452 0.033 0.289
V has 6 F at 1.70–1.97 Å.

The relaxation of VF5 on the coarser k-mesh, printed by the script:
step   energy/eV  volume/Å³  force/(eV/Å)  pressure/GPa  cycles
   1  -190.31555    299.558        0.2924         1.101       9
   2   -190.3252    293.607        0.2961         1.379      11
   3  -190.34162    291.396        0.0414         0.104      12
   4  -190.34038    292.059        0.0594         -0.25      13
   5  -190.34345    291.742        0.0077        -0.018      13

VASP's OSZICAR for VF5, on the final 5×5×2 k-mesh:
       N       E                     dE             d eps       ncg     rms          rms(c)
DAV:   1    -0.190483785067E+03   -0.19048E+03   -0.37615E+00  7650   0.214E+01    0.309E+00
DAV:   2    -0.190525215892E+03   -0.41431E-01   -0.70742E-01  8416   0.195E+01    0.365E+00
DAV:   3    -0.190346796620E+03    0.17842E+00   -0.14025E-01  8584   0.108E+01    0.724E-01
DAV:   4    -0.190346063743E+03    0.73288E-03   -0.22305E-02  8816   0.139E+00    0.391E-01
DAV:   5    -0.190345730096E+03    0.33365E-03   -0.38766E-03  8872   0.551E-01    0.139E-01
DAV:   6    -0.190345706124E+03    0.23971E-04   -0.42383E-04  8616   0.231E-01    0.464E-02
DAV:   7    -0.190345702594E+03    0.35306E-05   -0.17395E-04  8224   0.122E-01    0.181E-02
DAV:   8    -0.190345699772E+03    0.28214E-05   -0.17121E-05  3408   0.730E-02
   1 F= -.19034570E+03 E0= -.19034570E+03  d E =-.560760E-60
